# Phonons of F1-1 in DFT: K3RbV8Ag3AuO24

Calculated with VASP (r²SCAN+rVV10) and phonopy.

## The displacements

| Run | Atom | Displacement (Å) | Energy above the undisplaced cell (meV) | Restoring force over displacement (eV/Å²) | Electronic steps |
| --- | --- | --- | --- | --- | --- |
| 1 | O 1 | 0.0147 −0.0136 −0.0001 | 2.77 | 13.310 | 17 |
| 2 | O 1 | 0.0147 0.0136 −0.0001 | 1.99 | 9.131 | 17 |
| 3 | O 1 | −0.0038 0.0000 0.0196 | 4.81 | 24.479 | 17 |
| 4 | O 2 | 0.0147 −0.0136 −0.0001 | 2.29 | 11.226 | 17 |
| 5 | O 2 | 0.0147 0.0136 −0.0001 | 1.72 | 8.986 | 17 |
| 6 | O 2 | −0.0038 0.0000 0.0196 | 4.50 | 23.628 | 18 |
| 7 | O 4 | 0.0147 −0.0136 −0.0001 | 1.63 | 8.835 | 17 |
| 8 | O 4 | 0.0147 0.0136 −0.0001 | 2.22 | 12.096 | 17 |
| 9 | O 4 | −0.0038 0.0000 0.0196 | 4.89 | 24.303 | 17 |
| 10 | O 5 | 0.0147 −0.0136 −0.0001 | 4.08 | 19.872 | 17 |
| 11 | O 5 | 0.0147 0.0136 −0.0001 | 4.99 | 25.373 | 17 |
| 12 | O 5 | −0.0038 0.0000 0.0196 | 0.71 | 3.411 | 17 |
| 13 | O 6 | 0.0147 −0.0136 −0.0001 | 5.85 | 28.612 | 17 |
| 14 | O 6 | 0.0147 0.0136 −0.0001 | 4.29 | 21.318 | 17 |
| 15 | O 6 | −0.0038 0.0000 0.0196 | 0.84 | 3.663 | 17 |
| 16 | O 8 | 0.0147 −0.0136 −0.0001 | 4.26 | 20.956 | 17 |
| 17 | O 8 | 0.0147 0.0136 −0.0001 | 4.55 | 22.757 | 17 |
| 18 | O 8 | −0.0038 0.0000 0.0196 | 0.80 | 3.694 | 17 |
| 19 | O 9 | 0.0147 −0.0136 −0.0001 | 2.20 | 10.016 | 17 |
| 20 | O 9 | 0.0147 0.0136 −0.0001 | 5.51 | 27.265 | 17 |
| 21 | O 9 | −0.0038 0.0000 0.0196 | 0.67 | 4.095 | 17 |
| 22 | O 10 | 0.0147 −0.0136 −0.0001 | 3.32 | 16.750 | 17 |
| 23 | O 10 | 0.0147 0.0136 −0.0001 | 5.23 | 25.234 | 17 |
| 24 | O 10 | −0.0038 0.0000 0.0196 | 0.59 | 3.432 | 17 |
| 25 | O 12 | 0.0147 −0.0136 −0.0001 | 6.70 | 34.359 | 17 |
| 26 | O 12 | 0.0147 0.0136 −0.0001 | 1.16 | 6.688 | 17 |
| 27 | O 12 | −0.0038 0.0000 0.0196 | 0.61 | 3.157 | 17 |
| 28 | O 14 | 0.0147 −0.0136 −0.0001 | 2.36 | 12.219 | 17 |
| 29 | O 14 | 0.0147 0.0136 −0.0001 | 1.69 | 8.866 | 17 |
| 30 | O 14 | −0.0038 0.0000 0.0196 | 4.93 | 24.707 | 17 |
| 31 | O 16 | 0.0147 −0.0136 −0.0001 | 1.85 | 8.990 | 17 |
| 32 | O 16 | 0.0147 0.0136 −0.0001 | 6.15 | 30.980 | 17 |
| 33 | O 16 | −0.0038 0.0000 0.0196 | 0.68 | 3.770 | 17 |
| 34 | O 18 | 0.0147 −0.0136 −0.0001 | 4.02 | 21.317 | 17 |
| 35 | O 18 | 0.0147 0.0136 −0.0001 | 4.48 | 22.434 | 17 |
| 36 | O 18 | −0.0038 0.0000 0.0196 | 0.68 | 3.446 | 17 |
| 37 | K 25 | 0.0147 −0.0136 −0.0001 | 0.67 | 2.802 | 17 |
| 38 | K 25 | 0.0147 0.0136 −0.0001 | 0.66 | 3.394 | 17 |
| 39 | K 25 | −0.0038 0.0000 0.0196 | 0.59 | 3.015 | 17 |
| 40 | K 27 | 0.0147 −0.0136 −0.0001 | 0.54 | 2.886 | 17 |
| 41 | K 27 | −0.0038 0.0000 0.0196 | 0.40 | 2.013 | 17 |
| 42 | V 28 | 0.0147 −0.0136 −0.0001 | 11.59 | 57.405 | 17 |
| 43 | V 28 | 0.0147 0.0136 −0.0001 | 10.26 | 50.780 | 17 |
| 44 | V 28 | −0.0038 0.0000 0.0196 | 6.50 | 33.525 | 17 |
| 45 | V 29 | 0.0147 −0.0136 −0.0001 | 10.36 | 52.045 | 17 |
| 46 | V 29 | 0.0147 0.0136 −0.0001 | 9.69 | 47.903 | 17 |
| 47 | V 29 | −0.0038 0.0000 0.0196 | 6.97 | 35.597 | 17 |
| 48 | V 31 | 0.0147 −0.0136 −0.0001 | 9.65 | 48.756 | 17 |
| 49 | V 31 | 0.0147 0.0136 −0.0001 | 11.35 | 56.791 | 17 |
| 50 | V 31 | −0.0038 0.0000 0.0196 | 6.99 | 34.920 | 17 |
| 51 | V 33 | 0.0147 −0.0136 −0.0001 | 11.71 | 57.441 | 17 |
| 52 | V 33 | 0.0147 0.0136 −0.0001 | 10.04 | 48.995 | 17 |
| 53 | V 33 | −0.0038 0.0000 0.0196 | 6.92 | 35.698 | 17 |
| 54 | Rb 36 | 0.0147 −0.0136 −0.0001 | 0.62 | 3.655 | 17 |
| 55 | Rb 36 | −0.0038 0.0000 0.0196 | 0.52 | 2.619 | 17 |
| 56 | Ag 37 | 0.0147 −0.0136 −0.0001 | 0.86 | 4.541 | 17 |
| 57 | Ag 37 | 0.0147 0.0136 −0.0001 | 0.74 | 3.960 | 17 |
| 58 | Ag 37 | −0.0038 0.0000 0.0196 | 0.44 | 2.128 | 17 |
| 59 | Ag 39 | 0.0147 −0.0136 −0.0001 | 0.88 | 4.286 | 17 |
| 60 | Ag 39 | −0.0038 0.0000 0.0196 | 0.61 | 3.092 | 17 |
| 61 | Au 40 | 0.0147 −0.0136 −0.0001 | 3.11 | 15.426 | 17 |
| 62 | Au 40 | −0.0038 0.0000 0.0196 | 1.25 | 6.218 | 17 |
| 63 | O 1 | −0.0147 0.0136 0.0001 | 2.46 | 12.810 | 17 |
| 64 | O 1 | −0.0147 −0.0136 0.0001 | 1.68 | 9.207 | 17 |
| 65 | O 1 | 0.0038 0.0000 −0.0196 | 5.04 | 24.779 | 17 |
| 66 | O 2 | −0.0147 0.0136 0.0001 | 2.28 | 11.664 | 17 |
| 67 | O 2 | −0.0147 −0.0136 0.0001 | 1.87 | 8.976 | 17 |
| 68 | O 2 | 0.0038 0.0000 −0.0196 | 4.94 | 23.628 | 17 |
| 69 | O 4 | −0.0147 0.0136 0.0001 | 1.90 | 8.859 | 17 |
| 70 | O 4 | −0.0147 −0.0136 0.0001 | 2.71 | 12.554 | 17 |
| 71 | O 4 | 0.0038 0.0000 −0.0196 | 4.72 | 23.770 | 17 |
| 72 | O 5 | −0.0147 0.0136 0.0001 | 4.03 | 20.673 | 17 |
| 73 | O 5 | −0.0147 −0.0136 0.0001 | 5.47 | 26.963 | 17 |
| 74 | O 5 | 0.0038 0.0000 −0.0196 | 0.67 | 3.501 | 17 |
| 75 | O 6 | −0.0147 0.0136 0.0001 | 5.20 | 26.709 | 17 |
| 76 | O 6 | −0.0147 −0.0136 0.0001 | 4.11 | 20.656 | 17 |
| 77 | O 6 | 0.0038 0.0000 −0.0196 | 0.62 | 3.639 | 17 |
| 78 | O 8 | −0.0147 0.0136 0.0001 | 3.94 | 20.088 | 17 |
| 79 | O 8 | −0.0147 −0.0136 0.0001 | 4.33 | 21.711 | 17 |
| 80 | O 8 | 0.0038 0.0000 −0.0196 | 0.69 | 3.781 | 17 |
| 81 | O 9 | −0.0147 0.0136 0.0001 | 1.83 | 10.144 | 17 |
| 82 | O 9 | −0.0147 −0.0136 0.0001 | 5.80 | 29.306 | 17 |
| 83 | O 9 | 0.0038 0.0000 −0.0196 | 0.94 | 3.938 | 17 |
| 84 | O 10 | −0.0147 0.0136 0.0001 | 3.46 | 17.168 | 17 |
| 85 | O 10 | −0.0147 −0.0136 0.0001 | 4.69 | 24.461 | 17 |
| 86 | O 10 | 0.0038 0.0000 −0.0196 | 0.82 | 3.638 | 17 |
| 87 | O 12 | −0.0147 0.0136 0.0001 | 6.47 | 31.531 | 17 |
| 88 | O 12 | −0.0147 −0.0136 0.0001 | 1.47 | 6.459 | 17 |
| 89 | O 12 | 0.0038 0.0000 −0.0196 | 0.67 | 3.296 | 17 |
| 90 | O 14 | −0.0147 0.0136 0.0001 | 2.60 | 12.583 | 17 |
| 91 | O 14 | −0.0147 −0.0136 0.0001 | 1.82 | 8.724 | 17 |
| 92 | O 14 | 0.0038 0.0000 −0.0196 | 4.89 | 24.400 | 17 |
| 93 | O 16 | −0.0147 0.0136 0.0001 | 1.71 | 8.827 | 17 |
| 94 | O 16 | −0.0147 −0.0136 0.0001 | 5.78 | 28.681 | 17 |
| 95 | O 16 | 0.0038 0.0000 −0.0196 | 0.87 | 3.998 | 17 |
| 96 | O 18 | −0.0147 0.0136 0.0001 | 4.31 | 20.388 | 17 |
| 97 | O 18 | −0.0147 −0.0136 0.0001 | 4.27 | 21.324 | 17 |
| 98 | O 18 | 0.0038 0.0000 −0.0196 | 0.72 | 3.534 | 17 |
| 99 | K 25 | −0.0147 0.0136 0.0001 | 0.44 | 2.738 | 17 |
| 100 | K 25 | −0.0147 −0.0136 0.0001 | 0.69 | 3.386 | 17 |
| 101 | K 25 | 0.0038 0.0000 −0.0196 | 0.62 | 3.000 | 17 |
| 102 | K 27 | −0.0147 0.0136 0.0001 | 0.62 | 2.925 | 17 |
| 103 | V 28 | −0.0147 0.0136 0.0001 | 11.80 | 59.554 | 17 |
| 104 | V 28 | −0.0147 −0.0136 0.0001 | 9.78 | 49.434 | 17 |
| 105 | V 28 | 0.0038 0.0000 −0.0196 | 6.87 | 33.295 | 17 |
| 106 | V 29 | −0.0147 0.0136 0.0001 | 10.58 | 52.632 | 17 |
| 107 | V 29 | −0.0147 −0.0136 0.0001 | 9.60 | 48.544 | 17 |
| 108 | V 29 | 0.0038 0.0000 −0.0196 | 7.35 | 35.938 | 17 |
| 109 | V 31 | −0.0147 0.0136 0.0001 | 10.04 | 49.632 | 17 |
| 110 | V 31 | −0.0147 −0.0136 0.0001 | 11.21 | 56.022 | 17 |
| 111 | V 31 | 0.0038 0.0000 −0.0196 | 7.10 | 35.514 | 17 |
| 112 | V 33 | −0.0147 0.0136 0.0001 | 10.97 | 56.007 | 17 |
| 113 | V 33 | −0.0147 −0.0136 0.0001 | 9.71 | 49.769 | 17 |
| 114 | V 33 | 0.0038 0.0000 −0.0196 | 7.44 | 36.035 | 17 |
| 115 | Rb 36 | −0.0147 0.0136 0.0001 | 0.85 | 3.680 | 17 |
| 116 | Ag 37 | −0.0147 0.0136 0.0001 | 0.95 | 4.505 | 17 |
| 117 | Ag 37 | −0.0147 −0.0136 0.0001 | 0.83 | 3.963 | 17 |
| 118 | Ag 37 | 0.0038 0.0000 −0.0196 | 0.40 | 2.173 | 17 |
| 119 | Ag 39 | −0.0147 0.0136 0.0001 | 0.82 | 4.192 | 17 |
| 120 | Au 40 | −0.0147 0.0136 0.0001 | 3.15 | 15.782 | 17 |
| 121 | K 27 | 0.0038 0.0000 −0.0196 | 0.40 | 2.013 | 17 |
| 122 | Rb 36 | 0.0038 0.0000 −0.0196 | 0.52 | 2.626 | 17 |
| 123 | Ag 39 | 0.0038 0.0000 −0.0196 | 0.61 | 3.080 | 17 |
| 124 | Au 40 | 0.0038 0.0000 −0.0196 | 1.25 | 6.223 | 17 |

## The run that the report quotes

```
DAV:  11    -0.499095624659E+03   -0.49257E-05   -0.43956E-04  8616   0.216E-01    0.957E-02
DAV:  12    -0.499095628978E+03   -0.43187E-05   -0.25728E-04  8640   0.124E-01    0.452E-02
DAV:  13    -0.499095640585E+03   -0.11607E-04   -0.11223E-04  8552   0.838E-02    0.514E-02
DAV:  14    -0.499095643773E+03   -0.31880E-05   -0.57082E-05  8088   0.520E-02    0.163E-02
DAV:  15    -0.499095646724E+03   -0.29510E-05   -0.29717E-05  6544   0.386E-02    0.644E-03
DAV:  16    -0.499095647653E+03   -0.92898E-06   -0.17174E-05  5672   0.266E-02    0.345E-03
DAV:  17    -0.499095648045E+03   -0.39193E-06   -0.10028E-05  5416   0.246E-02
   1 F= -.49909565E+03 E0= -.49909565E+03  d E =-.529543E-53
```

```
  FREE ENERGIE OF THE ION-ELECTRON SYSTEM (eV)
  ---------------------------------------------------
  free  energy   TOTEN  =      -499.09564805 eV

  energy  without entropy=     -499.09564805  energy(sigma->0) =     -499.09564805
 POSITION                                       TOTAL-FORCE (eV/Angst)
 -----------------------------------------------------------------------------------
      5.52097     -0.11019      7.08118         0.017614     -0.074197     -0.043644
      3.46044     -0.06831      1.27833         0.001673      0.005993      0.015504
      5.05425     -0.06831      9.92591         0.045456     -0.042265     -0.003496
      1.71606     -0.19613      9.71027         0.013434      0.008351      0.001255
      7.48379      0.96434      8.74166         0.493326     -0.002047      0.045855
     -0.75791     -0.76359     10.79722        -0.007722      0.011142     -0.000260
      9.27261     -0.76359      0.40702         0.011237      0.006208      0.004211
     -0.24015      0.76406      7.91456        -0.011584      0.007146     -0.004385
      1.82632      2.37449      8.61044        -0.015228      0.019669      0.007036
      5.18925     -2.60731     11.21326        -0.006537     -0.011254      0.003039
      3.32545     -2.60731     -0.00902         0.016967     -0.013608      0.003076
      5.15266      2.31480      8.34241         0.285886     -0.536310      0.082776
      6.79863     -0.19613      1.49397        -0.012664      0.001785     -0.001164
      2.33332      0.14056      6.91190         0.003355     -0.003068     -0.002942
      3.36203      2.31480      2.86183        -0.008466      0.004287     -0.003163
      5.94860     -2.37711      5.44766        -0.002435      0.006201      0.004533
      8.75484      0.76406      3.28968         0.005044      0.002421      0.004579
      0.41500     -0.85898      5.08418         0.008556     -0.006203     -0.001404
      6.18137      0.14056      4.29234        -0.007632     -0.005113      0.006625
      2.99373     -0.11019      4.12306         0.010058     -0.001870     -0.003292
      1.03091      0.96434      2.46257        -0.004463      0.008639      0.000306
      8.09970     -0.85898      6.12006        -0.013891     -0.004528     -0.002054
      2.56610     -2.37711      5.75658         0.007793     -0.004889     -0.000885
      6.68837      2.37449      2.59379         0.007353      0.004929     -0.005115
      3.75259     -1.92522      8.23253        -0.005060      0.014054     -0.001017
      4.76210     -1.92522      2.97171         0.002284      0.005108     -0.000485
      4.25735      1.95400      5.60212         0.005763     -0.003018      0.018284
      5.87057      0.83094      8.57337        -0.909980      0.710542     -0.069520
      0.82485     -0.93360     11.07777        -0.010281     -0.014832     -0.012079
      7.68985     -0.93360      0.12647        -0.003171     -0.007425      0.002326
      1.37247      0.83187      8.26771         0.013374     -0.017559      0.003637
      7.14222      0.83187      2.93653        -0.003753     -0.001400     -0.004778
      2.02811     -0.85359      5.44237        -0.024064      0.006325      0.014991
      6.48659     -0.85359      5.76187         0.032612     -0.016712     -0.045184
      2.65884      0.84450      2.63074         0.009821     -0.005714     -0.010022
      5.34542      1.83044     -0.04616         0.007839     -0.011161     -0.009846
      3.53367      4.03507      8.55048         0.047524     -0.046647     -0.002214
      4.98103      4.03507      2.65376        -0.002517     -0.001244      0.001306
      4.25735     -4.04469      5.60212         0.002119      0.000689     -0.001477
      5.34542     -2.73891     -0.04616         0.000361      0.007572      0.009086
 -----------------------------------------------------------------------------------
    total drift:                               -0.000427      0.001229     -0.000052
```

## Frequencies at the wave vectors that the supercell holds, in THz

Further known sources of error: the phonons' missing dipole–dipole term.
